# A pull to the peak of the stress for S1: In2Ni3Si3

Its self-consistent runs, the preliminary ones and those for corrections included. Energies and band edges depend on the program, functional, cutoff and k-points
| Program | Functional | Cutoff (eV) | Cell | Å³/atom | k-points | Energy (eV) | Pressure (GPa) | Largest force (eV/Å) |
| --- | --- | --- | --- | --- | --- | --- | --- | --- |
| Our DFT code | r2scan+rvv10 | 500 | Ni12In8Si12 | 15.065 | 42 | −122684.21969 | 0.011 | 0.0029 |
| Our DFT code | r2scan+rvv10 | 500 | Ni12In8Si12 | 15.065 | 98 | −122684.21671 | 0.012 | 0.0278 |
| Our DFT code | r2scan+rvv10 | 500 | Ni12In8Si12 | 15.131 | 74 | −122684.19141 | −0.623 | 0.0008 |
| Our DFT code | r2scan+rvv10 | 500 | Ni12In8Si12 | 15.283 | 74 | −122684.15846 | −1.785 | 0.0007 |
| Our DFT code | r2scan+rvv10 | 500 | Ni12In8Si12 | 15.283 | 74 | −122684.17272 | −1.458 | 0.0017 |
| Our DFT code | r2scan+rvv10 | 500 | Ni12In8Si12 | 15.130 | 74 | −122684.18815 | −0.531 | 0.0014 |
| Our DFT code | r2scan+rvv10 | 500 | Ni12In8Si12 | 15.130 | 74 | −122684.17636 | −0.559 | 0.0021 |
| Our DFT code | r2scan+rvv10 | 500 | Ni12In8Si12 | 15.130 | 74 | −122684.17108 | −0.621 | 0.0008 |
| Our DFT code | r2scan+rvv10 | 500 | Ni12In8Si12 | 15.108 | 74 | −122684.18988 | −0.500 | 0.0016 |
| Our DFT code | r2scan+rvv10 | 500 | Ni12In8Si12 | 15.119 | 74 | −122684.19098 | −0.561 | 0.0011 |
| Our DFT code | r2scan+rvv10 | 500 | Ni12In8Si12 | 15.151 | 74 | −122684.18998 | −0.703 | 0.0014 |
| Our DFT code | r2scan+rvv10 | 500 | Ni12In8Si12 | 15.122 | 74 | −122684.19155 | −0.574 | 0.0010 |
| Our DFT code | r2scan+rvv10 | 500 | Ni12In8Si12 | 15.121 | 74 | −122684.19165 | −0.575 | 0.0009 |
| Our DFT code | r2scan+rvv10 | 500 | Ni12In8Si12 | 15.119 | 74 | −122684.19169 | −0.563 | 0.0012 |
| Our DFT code | r2scan+rvv10 | 500 | Ni12In8Si12 | 15.269 | 74 | −122683.85456 | −2.080 | 0.0019 |
| Our DFT code | r2scan+rvv10 | 500 | Ni12In8Si12 | 15.285 | 74 | −122683.85842 | −2.077 | 0.0009 |
| Our DFT code | r2scan+rvv10 | 500 | Ni12In8Si12 | 15.251 | 74 | −122683.86378 | −1.926 | 0.0012 |
| Our DFT code | r2scan+rvv10 | 500 | Ni12In8Si12 | 15.254 | 74 | −122683.86423 | −1.940 | 0.0008 |
| Our DFT code | r2scan+rvv10 | 500 | Ni12In8Si12 | 15.406 | 74 | −122682.92628 | −2.681 | 0.0027 |
| Our DFT code | r2scan+rvv10 | 500 | Ni12In8Si12 | 15.482 | 74 | −122682.95936 | −2.937 | 0.0078 |
| Our DFT code | r2scan+rvv10 | 500 | Ni12In8Si12 | 15.484 | 74 | −122682.97791 | −2.885 | 0.0054 |
| Our DFT code | r2scan+rvv10 | 500 | Ni12In8Si12 | 15.472 | 74 | −122682.97820 | −2.799 | 0.0039 |
| Our DFT code | r2scan+rvv10 | 500 | Ni12In8Si12 | 15.664 | 74 | −122682.12757 | −2.351 | 0.0091 |
| Our DFT code | r2scan+rvv10 | 500 | Ni12In8Si12 | 15.659 | 74 | −122682.15843 | −2.048 | 0.0046 |
| Our DFT code | r2scan+rvv10 | 500 | Ni12In8Si12 | 15.658 | 74 | −122682.15831 | −2.040 | 0.0091 |
| Our DFT code | r2scan+rvv10 | 500 | Ni12In8Si12 | 15.366 | 74 | −122683.45547 | −2.556 | 0.0027 |
| Our DFT code | r2scan+rvv10 | 500 | Ni12In8Si12 | 15.369 | 74 | −122683.45617 | −2.617 | 0.0091 |
| Our DFT code | r2scan+rvv10 | 500 | Ni12In8Si12 | 15.571 | 74 | −122682.51553 | −2.683 | 0.0085 |
| Our DFT code | r2scan+rvv10 | 500 | Ni12In8Si12 | 15.573 | 74 | −122682.52856 | −2.454 | 0.0034 |
| Our DFT code | r2scan+rvv10 | 500 | Ni12In8Si12 | 15.574 | 74 | −122682.52955 | −2.412 | 0.0107 |
| Our DFT code | r2scan+rvv10 | 500 | Ni12In8Si12 | 15.422 | 74 | −122683.21845 | −2.755 | 0.0025 |
| Our DFT code | r2scan+rvv10 | 500 | Ni12In8Si12 | 15.524 | 74 | −122682.74257 | −2.694 | 0.0100 |
| Our DFT code | r2scan+rvv10 | 500 | Ni12In8Si12 | 15.521 | 74 | −122682.74266 | −2.721 | 0.0050 |
